# Charges and bonding: Ta5Sb4As5Se8N18, polymorph F3

Calculated with VASP (r²SCAN+rVV10 and r²SCAN).

The nominal charges in Ta5Sb4As5Se8N18 are Ta +5, Sb +5, As +5, Se -2 and N -3.

Charges and bonding of Ta5Sb4As5Se8N18 in polymorph F3
Structure: F3-1 (P1), 40 atoms, standing for 100% of the weight at 300 K
That share includes any other orderings that were assigned to it
Method: Bader basins of the density in r²SCAN with rVV10, by critic2

Bader charges (e) and basin volumes (Å³), as each element's mean (± is the change with lighter settings, and at least 0.01)
Ta: +2.10 ± 0.01, nominal charge +5, volume 12.3, sites from +1.66 to +2.37
Sb: +0.55 ± 0.01, nominal charge +5, volume 31.5, sites from +0.30 to +0.83
As: -0.16 ± 0.01, nominal charge +5, volume 25.6, sites from -0.33 to +0.08
Se: -0.71 ± 0.01, nominal charge -2, volume 29.3, sites from -0.85 to -0.60
N: -0.34 ± 0.01, nominal charge -3, volume 18.0, sites from -1.56 to +0.03
Nominal charges are assumed with the formula, for every polymorph alike, and need not be this structure's oxidation states

Hirshfeld charges (e), as each element's mean
Ta +0.35, Sb +0.13, As +0.02, Se -0.13, N -0.07

Least density on the line between neighbours (e/Å³), as a mean, with their mean distance and the ELF there
N–N: 4.81 at 1.10 Å, ELF 0.87
Ta–N: 0.84 at 2.07 Å, ELF 0.39
As–As: 0.55 at 2.47 Å, ELF 0.77
Sb–As: 0.47 at 2.65 Å, ELF 0.71
As–Se: 0.45 at 2.57 Å, ELF 0.54
Sb–Se: 0.40 at 2.72 Å, ELF 0.53
Ta–Se: 0.40 at 2.71 Å, ELF 0.43
Sb–Sb: 0.40 at 2.85 Å, ELF 0.73

Range of the smooth density's electrostatic energy at the nuclei, among each element's sites (eV; not core levels: no exchange, correlation or one-centre terms)
Ta 0.88, Sb 0.76, As 0.81, Se 1.09, N 3.06

Wall time and hardware
Rough PBE steps, only to start the orbitals (for the charges), in VASP at 600 eV, 40 atoms of F3-1 (P1), 28 k-points, 208 bands: 1794 s on 16 CPU cores (AMD EPYC)
r²SCAN+rVV10, self-consistent (for the charges), in VASP at 600 eV, 40 atoms of F3-1 (P1), 28 k-points, 208 bands: 2799 s on 16 CPU cores (AMD EPYC)
r²SCAN+rVV10, ELF of converged orbitals (for the charges), in VASP at 600 eV, 40 atoms of F3-1 (P1), 28 k-points, 208 bands: 41 s on 16 CPU cores (AMD EPYC)
Rough PBE steps, only to start the orbitals (for the charges' error bars), in VASP at 500 eV, 40 atoms of F3-1 (P1), 8 k-points, 205 bands: 271 s on 16 CPU cores (AMD EPYC)
r²SCAN, self-consistent (for the charges' error bars), in VASP at 500 eV, 40 atoms of F3-1 (P1), 8 k-points, 205 bands: 386 s on 16 CPU cores (AMD EPYC)
Bader basins in critic2, 40 atoms of F3-1 (P1), grid 54×180×320: 17.3 s with 16 CPU threads (AMD EPYC)
Hirshfeld charges in critic2, 40 atoms of F3-1 (P1), grid 54×180×320: 23.4 s with 16 CPU threads (AMD EPYC)
